# A shear to the peak of the stress for S515-a: Zn3Ga8Co

Its self-consistent runs, the preliminary ones and those for corrections included. Energies and band edges depend on the cutoff and k-points, and different programs and functionals share no zero
| Program | Functional | Cutoff (eV) | Cell | Å³/atom | k-points | Energy (eV) | Pressure (GPa) | Largest force (eV/Å) |
| --- | --- | --- | --- | --- | --- | --- | --- | --- |
| Our DFT code | r2scan+rvv10 | 500 | Co2Zn6Ga16 | 16.538 | 18 | −90835.30742 | 0.008 | 0.0018 |
| Our DFT code | r2scan+rvv10 | 500 | Co2Zn6Ga16 | 16.538 | 30 | −90835.28711 | 0.028 | 0.0129 |
| Our DFT code | r2scan+rvv10 | 500 | Co2Zn6Ga16 | 16.538 | 60 | −90835.29056 | 0.029 | 0.0003 |
| Our DFT code | r2scan+rvv10 | 500 | Co2Zn6Ga16 | 16.703 | 60 | −90835.27557 | −0.824 | 0.0002 |
| Our DFT code | r2scan+rvv10 | 500 | Co2Zn6Ga16 | 16.703 | 60 | −90835.28404 | −0.730 | 0.0002 |
| Our DFT code | r2scan+rvv10 | 500 | Co2Zn6Ga16 | 16.703 | 60 | −90835.27554 | −0.824 | 0.0002 |
| Our DFT code | r2scan+rvv10 | 500 | Co2Zn6Ga16 | 16.552 | 60 | −90835.29198 | 0.001 | 0.0003 |
| Our DFT code | r2scan+rvv10 | 500 | Co2Zn6Ga16 | 16.590 | 60 | −90835.27555 | −0.244 | 0.0005 |
| Our DFT code | r2scan+rvv10 | 500 | Co2Zn6Ga16 | 16.575 | 98 | −90835.31941 | −0.234 | 0.0003 |
| Our DFT code | r2scan+rvv10 | 500 | Co2Zn6Ga16 | 16.529 | 60 | −90835.31989 | 0.014 | 0.0008 |
| Our DFT code | r2scan+rvv10 | 500 | Co2Zn6Ga16 | 16.525 | 60 | −90835.32030 | 0.029 | 0.0003 |
| Our DFT code | r2scan+rvv10 | 500 | Co2Zn6Ga16 | 16.532 | 60 | −90835.32031 | −0.008 | 0.0015 |
| Our DFT code | r2scan+rvv10 | 500 | Co2Zn6Ga16 | 16.530 | 60 | −90835.32031 | −0.000 | 0.0010 |
| Our DFT code | r2scan+rvv10 | 500 | Co2Zn6Ga16 | 16.565 | 60 | −90835.28604 | −0.052 | 0.0004 |
| Our DFT code | r2scan+rvv10 | 500 | Co2Zn6Ga16 | 16.565 | 60 | −90835.29076 | −0.004 | 0.0012 |
| Our DFT code | r2scan+rvv10 | 500 | Co2Zn6Ga16 | 16.592 | 98 | −90835.31581 | −0.193 | 0.0005 |
| Our DFT code | r2scan+rvv10 | 500 | Co2Zn6Ga16 | 16.555 | 98 | −90835.24783 | −0.192 | 0.0014 |
| Our DFT code | r2scan+rvv10 | 500 | Co2Zn6Ga16 | 16.560 | 98 | −90835.31670 | −0.039 | 0.0005 |
| Our DFT code | r2scan+rvv10 | 500 | Co2Zn6Ga16 | 16.554 | 98 | −90835.31673 | −0.005 | 0.0017 |
| Our DFT code | r2scan+rvv10 | 500 | Co2Zn6Ga16 | 16.552 | 98 | −90835.31673 | 0.002 | 0.0018 |
| Our DFT code | r2scan+rvv10 | 500 | Co2Zn6Ga16 | 16.553 | 98 | −90835.31674 | 0.001 | 0.0017 |
